# Thermoelectric transport: LiInAgAuI6, polymorph F3

The nominal charges in LiInAgAuI6 are Li +1, In +3, Ag +1, Au +1 and I -1.

Seebeck coefficient from the bands alone at 300 K, by net doping, for F3-1 with a gap of 3.56 eV, in μV/K (VASP, r²SCAN without spin–orbit coupling; BoltzTraP2; ± is the largest change with a tenth of the k-points left out)
| State | Carriers | 10¹⁸ per cm³ | 10¹⁹ | 10²⁰ | 10¹⁹, with the rate following the density of states |
| --- | --- | --- | --- | --- | --- |
| F3-1 | holes | +543 | +346 ± 1 | +164 | +290 |
| F3-1 | electrons | −455 | −265 ± 4 | −126 | −177 |

In a cell as long as F3-1's, BoltzTraP2's fit loses much of the dispersion along the long axis, which puts the carrier masses in doubt. These Seebeck coefficients rest on the same fit, so they're less sure than their bars.

No power factor or zT
Neither is given for holes and electrons, since their scattering wasn't calculated.
